# More states and competing phases in DFT: Ti2Si3Se9O

DFT here is VASP in r²SCAN+rVV10.

S6, as DFT relaxed it:
P1; a 3.566, b 14.509, c 28.119, α 94.0, β 93.6, γ 90.0
Ti 0.285 0.202 0.488
Ti 0.985 0.040 0.892
Ti 0.029 0.448 0.979
Ti 0.743 0.316 0.403
Ti 0.487 0.559 0.894
Ti 0.529 0.938 0.981
Ti 0.186 0.909 0.296
Ti 0.729 0.804 0.382
Si 0.832 0.110 0.582
Si 0.874 0.984 0.668
Si 0.921 0.111 0.762
Si 0.574 0.350 0.069
Si 0.630 0.228 0.180
Si 0.680 0.411 0.278
Si 0.275 0.712 0.475
Si 0.334 0.609 0.588
Si 0.381 0.455 0.682
Si 0.420 0.616 0.759
Si 0.077 0.856 0.076
Si 0.122 0.746 0.167
Se 0.791 0.320 0.499
Se 0.792 0.070 0.503
Se 0.340 0.208 0.599
Se 0.892 0.368 0.704
Se 0.426 0.211 0.773
Se 0.942 0.986 0.804
Se 0.485 0.153 0.891
Se 0.988 0.416 0.896
Se 0.033 0.057 0.988
Se 0.534 0.315 0.989
Se 0.083 0.450 0.086
Se 0.589 0.210 0.098
Se 0.638 0.382 0.197
Se 0.143 0.146 0.207
Se 0.688 0.023 0.299
Se 0.698 0.278 0.314
Se 0.245 0.428 0.406
Se 0.243 0.175 0.404
Se 0.784 0.812 0.492
Se 0.292 0.576 0.507
Se 0.848 0.696 0.617
Se 0.341 0.457 0.601
Se 0.379 0.889 0.677
Se 0.922 0.717 0.764
Se 0.444 0.500 0.808
Se 0.986 0.671 0.891
Se 0.488 0.900 0.898
Se 0.534 0.567 0.989
Se 0.038 0.807 0.998
Se 0.584 0.957 0.089
Se 0.142 0.884 0.207
Se 0.627 0.650 0.178
Se 0.187 0.511 0.293
Se 0.688 0.771 0.299
Se 0.234 0.922 0.392
Se 0.235 0.674 0.396
O 0.847 0.022 0.614
O 0.892 0.075 0.705
O 0.393 0.561 0.705
O 0.094 0.771 0.110
Ti has 5 or 6 Se at 2.34–2.73 Å; Si has 4 Se/O at 1.61–2.33 Å.

The relaxation of S6 on the coarser k-mesh, printed by the script:
step   energy/eV  volume/Å³  force/(eV/Å)  pressure/GPa  cycles
   1  -815.39907   1407.228        0.1758         1.151      21
   2  -815.47326   1431.505        0.1706          0.73      16
   3  -815.57311   1444.962        0.1085         0.145      14
   4  -815.57708    1448.48        0.0343         0.031      17

VASP's OSZICAR for S6, on the final 7×2×1 k-mesh:
       N       E                     dE             d eps       ncg     rms          rms(c)
DAV:   1    -0.819113850345E+03   -0.81911E+03   -0.12639E+01  7725   0.220E+01    0.101E+01
DAV:   2    -0.819613932668E+03   -0.50008E+00   -0.20915E+01  7440   0.253E+01    0.161E+01
DAV:   3    -0.816435130979E+03    0.31788E+01   -0.15669E+01  6900   0.243E+01    0.524E+00
DAV:   4    -0.816311185322E+03    0.12395E+00   -0.10298E+00  7680   0.483E+00    0.372E+00
DAV:   5    -0.816222344311E+03    0.88841E-01   -0.22406E-01  7860   0.307E+00    0.218E+00
DAV:   6    -0.816247290455E+03   -0.24946E-01   -0.45003E-01  7995   0.373E+00    0.203E+00
DAV:   7    -0.816212694287E+03    0.34596E-01   -0.93297E-01  7275   0.264E+00    0.802E-01
DAV:   8    -0.816207474912E+03    0.52194E-02   -0.41579E-02  7365   0.120E+00    0.394E-01
DAV:   9    -0.816205558022E+03    0.19169E-02   -0.89757E-03  8160   0.591E-01    0.252E-01
DAV:  10    -0.816202865622E+03    0.26924E-02   -0.27702E-03  7755   0.365E-01    0.142E-01
DAV:  11    -0.816201722973E+03    0.11426E-02   -0.21635E-03  8025   0.258E-01    0.103E-01
DAV:  12    -0.816201624544E+03    0.98430E-04   -0.22608E-03  7260   0.135E-01    0.868E-02
DAV:  13    -0.816201423567E+03    0.20098E-03   -0.12913E-04  6375   0.758E-02    0.680E-02
DAV:  14    -0.816201034046E+03    0.38952E-03   -0.27059E-04  7215   0.156E-01    0.339E-02
DAV:  15    -0.816201020506E+03    0.13540E-04   -0.52955E-04  7095   0.712E-02    0.220E-02
DAV:  16    -0.816200997294E+03    0.23212E-04   -0.21850E-05  3915   0.507E-02    0.108E-02
DAV:  17    -0.816201005014E+03   -0.77205E-05   -0.17035E-04  6465   0.390E-02
   1 F= -.81620101E+03 E0= -.81620096E+03  d E =-.906655E-04

S8, as DFT relaxed it:
P1; a 3.563, b 14.479, c 28.172, α 84.9, β 90.0, γ 90.0
Ti 0.532 0.796 0.488
Ti 0.032 0.955 0.891
Ti 0.031 0.548 0.982
Ti 0.531 0.600 0.305
Ti 0.032 0.701 0.396
Ti 0.532 0.443 0.895
Ti 0.532 0.058 0.978
Ti 0.030 0.093 0.285
Si 0.032 0.886 0.581
Si 0.032 0.012 0.667
Si 0.032 0.884 0.762
Si 0.531 0.642 0.073
Si 0.531 0.773 0.182
Si 0.529 0.276 0.485
Si 0.531 0.394 0.591
Si 0.532 0.550 0.681
Si 0.532 0.389 0.761
Si 0.031 0.143 0.070
Si 0.030 0.255 0.158
Si 0.530 0.194 0.370
Se 0.032 0.678 0.495
Se 0.032 0.929 0.503
Se 0.532 0.787 0.597
Se 0.032 0.637 0.702
Se 0.532 0.784 0.775
Se 0.032 0.010 0.803
Se 0.532 0.841 0.892
Se 0.031 0.584 0.899
Se 0.032 0.938 0.987
Se 0.531 0.678 0.993
Se 0.031 0.542 0.091
Se 0.532 0.782 0.100
Se 0.531 0.626 0.214
Se 0.031 0.865 0.200
Se 0.530 0.979 0.295
Se 0.032 0.736 0.311
Se 0.532 0.581 0.400
Se 0.532 0.835 0.404
Se 0.029 0.182 0.509
Se 0.530 0.419 0.510
Se 0.031 0.312 0.624
Se 0.532 0.547 0.601
Se 0.532 0.107 0.675
Se 0.032 0.288 0.767
Se 0.532 0.505 0.809
Se 0.032 0.331 0.891
Se 0.532 0.096 0.895
Se 0.531 0.428 0.991
Se 0.032 0.190 0.992
Se 0.531 0.042 0.085
Se 0.033 0.115 0.198
Se 0.530 0.351 0.171
Se 0.031 0.484 0.305
Se 0.530 0.231 0.291
Se 0.030 0.092 0.386
Se 0.529 0.326 0.405
O 0.032 0.973 0.614
O 0.032 0.921 0.705
O 0.532 0.444 0.707
O 0.030 0.231 0.102
Ti has 5 or 6 Se at 2.34–2.83 Å; Si has 4 Se/O at 1.61–2.33 Å.

The relaxation of S8 on the coarser k-mesh, printed by the script:
step   energy/eV  volume/Å³  force/(eV/Å)  pressure/GPa  cycles
   1    -815.386   1403.242        0.2718         1.079      43
   2  -815.45687    1428.77        0.2575         0.712      21
   3  -815.55107   1445.814        0.1122         0.099      26
   4  -815.55484   1448.032        0.0688         0.007      28
   5  -815.55668   1447.561        0.0215        -0.015      31

VASP's OSZICAR for S8, on the final 9×3×2 k-mesh:
       N       E                     dE             d eps       ncg     rms          rms(c)
DAV:   1    -0.819461438698E+03   -0.81946E+03   -0.12315E+01 24828   0.257E+01    0.105E+01
DAV:   2    -0.818818682657E+03    0.64276E+00   -0.79505E+00 24828   0.270E+01    0.137E+01
DAV:   3    -0.816247471249E+03    0.25712E+01   -0.30969E+00 23520   0.237E+01    0.451E+00
DAV:   4    -0.816238431885E+03    0.90394E-02   -0.84697E-01 27180   0.539E+00    0.274E+00
DAV:   5    -0.816240339846E+03   -0.19080E-02   -0.48783E-01 25224   0.375E+00    0.154E+00
DAV:   6    -0.816248511033E+03   -0.81712E-02   -0.13455E-01 26304   0.327E+00    0.159E+00
DAV:   7    -0.816220502016E+03    0.28009E-01   -0.22712E-01 25092   0.234E+00    0.619E-01
DAV:   8    -0.816211969729E+03    0.85323E-02   -0.16238E-02 24132   0.101E+00    0.240E-01
DAV:   9    -0.816211546605E+03    0.42312E-03   -0.71249E-03 26832   0.449E-01    0.108E-01
DAV:  10    -0.816211760463E+03   -0.21386E-03   -0.27627E-03 26088   0.234E-01    0.795E-02
DAV:  11    -0.816211703818E+03    0.56644E-04   -0.41419E-04 24960   0.137E-01    0.317E-02
DAV:  12    -0.816211714573E+03   -0.10755E-04   -0.74352E-05 17196   0.584E-02
   1 F= -.81621171E+03 E0= -.81620340E+03  d E =-.166268E-01

S10, as DFT relaxed it:
P1; a 3.562, b 14.274, c 28.549, α 92.7, β 90.0, γ 90.0
Ti 0.100 0.442 0.037
Ti 0.600 0.392 0.349
Ti 0.099 0.290 0.438
Ti 0.099 0.683 0.537
Ti 0.600 0.562 0.956
Ti 0.600 0.943 0.056
Ti 0.100 0.881 0.356
Ti 0.600 0.778 0.446
Si 0.600 0.203 0.531
Si 0.600 0.130 0.647
Si 0.600 0.997 0.728
Si 0.601 0.131 0.818
Si 0.600 0.051 0.937
Si 0.600 0.340 0.127
Si 0.600 0.206 0.236
Si 0.599 0.608 0.632
Si 0.599 0.520 0.729
Si 0.600 0.673 0.838
Si 0.100 0.836 0.142
Si 0.100 0.715 0.229
Se 0.100 0.306 0.543
Se 0.599 0.071 0.571
Se 0.100 0.224 0.667
Se 0.099 0.430 0.750
Se 0.101 0.231 0.829
Se 0.601 0.999 0.860
Se 0.101 0.149 0.955
Se 0.099 0.420 0.955
Se 0.100 0.057 0.066
Se 0.600 0.308 0.048
Se 0.100 0.441 0.144
Se 0.599 0.197 0.155
Se 0.599 0.356 0.262
Se 0.100 0.113 0.256
Se 0.600 0.998 0.354
Se 0.099 0.253 0.357
Se 0.600 0.410 0.443
Se 0.599 0.156 0.454
Se 0.600 0.804 0.542
Se 0.599 0.550 0.558
Se 0.099 0.711 0.640
Se 0.599 0.670 0.757
Se 0.100 0.900 0.739
Se 0.100 0.771 0.857
Se 0.600 0.530 0.867
Se 0.100 0.677 0.961
Se 0.600 0.910 0.970
Se 0.600 0.561 0.049
Se 0.100 0.801 0.065
Se 0.600 0.936 0.157
Se 0.100 0.853 0.269
Se 0.599 0.617 0.240
Se 0.100 0.507 0.346
Se 0.600 0.742 0.363
Se 0.100 0.901 0.449
Se 0.099 0.642 0.456
O 0.600 0.034 0.675
O 0.601 0.089 0.764
O 0.599 0.530 0.671
O 0.100 0.744 0.173
Ti has 5 or 6 Se at 2.34–2.89 Å; Si has 4 Se/O at 1.61–2.33 Å.

The relaxation of S10 on the coarser k-mesh, printed by the script:
step   energy/eV  volume/Å³  force/(eV/Å)  pressure/GPa  cycles
   1  -815.28197   1405.185        0.2067         1.142      36
   2  -815.35641   1428.069        0.1953          0.77      19
   3  -815.45375   1444.984        0.0571         0.154      21
   4  -815.45792   1449.831        0.0251         0.014      26

VASP's OSZICAR for S10, on the final 9×3×2 k-mesh:
       N       E                     dE             d eps       ncg     rms          rms(c)
DAV:   1    -0.818598591250E+03   -0.81860E+03   -0.11865E+01 23832   0.239E+01    0.863E+00
DAV:   2    -0.819639105813E+03   -0.10405E+01   -0.11541E+01 23568   0.249E+01    0.207E+01
DAV:   3    -0.816775433428E+03    0.28637E+01   -0.37846E+01 23064   0.298E+01    0.608E+00
DAV:   4    -0.816643213854E+03    0.13222E+00   -0.15752E+00 25236   0.686E+00    0.478E+00
DAV:   5    -0.816473193615E+03    0.17002E+00   -0.37327E-01 26640   0.346E+00    0.363E+00
DAV:   6    -0.816278656267E+03    0.19454E+00   -0.16210E-01 24948   0.479E+00    0.235E+00
DAV:   7    -0.816103228179E+03    0.17543E+00   -0.20329E-01 27540   0.382E+00    0.765E-01
DAV:   8    -0.816119219860E+03   -0.15992E-01   -0.26955E-01 24984   0.181E+00    0.587E-01
DAV:   9    -0.816113431204E+03    0.57887E-02   -0.25853E-02 27732   0.908E-01    0.338E-01
DAV:  10    -0.816112392602E+03    0.10386E-02   -0.10110E-02 27528   0.520E-01    0.258E-01
DAV:  11    -0.816112199087E+03    0.19352E-03   -0.63929E-03 26016   0.454E-01    0.155E-01
DAV:  12    -0.816111976240E+03    0.22285E-03   -0.19147E-03 26424   0.243E-01    0.799E-02
DAV:  13    -0.816111950136E+03    0.26104E-04   -0.41792E-04 25512   0.128E-01    0.504E-02
DAV:  14    -0.816111948348E+03    0.17881E-05   -0.10040E-04 18744   0.777E-02
   1 F= -.81611195E+03 E0= -.81610402E+03  d E =-.158538E-01

S12, as DFT relaxed it:
Cm; a 57.103, b 3.566, c 14.170, α 90.0, β 92.5, γ 90.0
Ti 2a 0.051 0.000 0.947
Ti 2a 0.009 0.000 0.556
Ti 2a 0.352 0.000 0.610
Ti 2a 0.308 0.500 0.714
Ti 2a 0.051 0.500 0.444
Ti 2a 0.008 0.500 0.060
Ti 2a 0.354 0.500 0.116
Ti 2a 0.310 0.000 0.220
Si 2a 0.261 0.000 0.801
Si 2a 0.201 0.000 0.872
Si 2a 0.160 0.000 0.005
Si 2a 0.116 0.000 0.868
Si 2a 0.463 0.000 0.654
Si 2a 0.410 0.000 0.792
Si 2a 0.263 0.500 0.293
Si 2a 0.213 0.500 0.362
Si 2a 0.163 0.500 0.514
Si 2a 0.111 0.500 0.347
Si 2a 0.461 0.500 0.154
Si 2a 0.417 0.500 0.277
Se 2a 0.255 0.500 0.697
Se 2a 0.239 0.000 0.931
Se 2a 0.191 0.500 0.777
Se 2a 0.152 0.000 0.604
Se 2a 0.112 0.500 0.766
Se 2a 0.094 0.000 0.996
Se 2a 0.052 0.500 0.831
Se 2a 0.050 0.000 0.587
Se 2a 0.004 0.000 0.939
Se 2a 0.002 0.500 0.690
Se 2a 0.455 0.500 0.554
Se 2a 0.450 0.000 0.799
Se 2a 0.396 0.000 0.642
Se 2a 0.400 0.500 0.885
Se 2a 0.353 0.000 0.999
Se 2a 0.348 0.500 0.750
Se 2a 0.305 0.000 0.593
Se 2a 0.299 0.000 0.849
Se 2a 0.260 0.000 0.189
Se 2a 0.200 0.000 0.271
Se 2a 0.204 0.500 0.515
Se 2a 0.151 0.500 0.362
Se 2a 0.155 0.500 0.102
Se 2a 0.104 0.000 0.246
Se 2a 0.094 0.500 0.487
Se 2a 0.050 0.000 0.328
Se 2a 0.048 0.500 0.092
Se 2a 0.004 0.500 0.436
Se 2a 0.500 0.500 0.196
Se 2a 0.454 0.000 0.053
Se 2a 0.397 0.500 0.140
Se 2a 0.412 0.000 0.376
Se 2a 0.354 0.500 0.493
Se 2a 0.351 0.000 0.258
Se 2a 0.307 0.500 0.098
Se 2a 0.299 0.500 0.354
O 2a 0.187 0.000 0.969
O 2a 0.143 0.000 0.911
O 2a 0.242 0.500 0.369
O 2a 0.445 0.500 0.246
Ti has 5 or 6 Se at 2.34–2.73 Å; Si has 4 Se/O at 1.62–2.33 Å.

The relaxation of S12 on the coarser k-mesh, printed by the script:
step   energy/eV  volume/Å³  force/(eV/Å)  pressure/GPa  cycles
   1  -815.29724   1397.547        0.1849         1.158      42
   2   -815.3742   1420.521         0.179         0.784      18
   3  -815.47589   1436.053        0.0508         0.175      21
   4  -815.48069   1441.184        0.0165         0.032      31

VASP's OSZICAR for S12, on the final 7×2×1 k-mesh:
       N       E                     dE             d eps       ncg     rms          rms(c)
DAV:   1    -0.829577177186E+03   -0.82958E+03   -0.23204E+01  7380   0.353E+01    0.284E+01
DAV:   2    -0.112540522809E+04   -0.29583E+03   -0.11570E+03  7410   0.132E+02    0.819E+01
DAV:   3    -0.875266816487E+03    0.25014E+03   -0.49367E+02  7665   0.112E+02    0.579E+01
DAV:   4    -0.839459982108E+03    0.35807E+02   -0.16692E+02  7470   0.874E+01    0.247E+01
DAV:   5    -0.827448607335E+03    0.12011E+02   -0.22376E+01  7515   0.170E+01    0.175E+01
DAV:   6    -0.820344043607E+03    0.71046E+01   -0.92936E+00  7965   0.106E+01    0.121E+01
DAV:   7    -0.816604575651E+03    0.37395E+01   -0.10553E+01  8160   0.991E+00    0.618E+00
DAV:   8    -0.816316443855E+03    0.28813E+00   -0.37699E+00  8205   0.621E+00    0.408E+00
DAV:   9    -0.816184416983E+03    0.13203E+00   -0.13160E+00  8160   0.357E+00    0.254E+00
DAV:  10    -0.816125713239E+03    0.58704E-01   -0.29108E-01  7995   0.244E+00    0.167E+00
DAV:  11    -0.816123643676E+03    0.20696E-02   -0.38991E-01  7800   0.260E+00    0.143E+00
DAV:  12    -0.816108811973E+03    0.14832E-01   -0.19320E-01  7860   0.161E+00    0.712E-01
DAV:  13    -0.816104684090E+03    0.41279E-02   -0.20562E-02  7590   0.976E-01    0.452E-01
DAV:  14    -0.816103189476E+03    0.14946E-02   -0.92036E-03  7875   0.586E-01    0.310E-01
DAV:  15    -0.816102284247E+03    0.90523E-03   -0.33739E-03  8370   0.360E-01    0.190E-01
DAV:  16    -0.816101870947E+03    0.41330E-03   -0.14885E-03  8130   0.203E-01    0.858E-02
DAV:  17    -0.816101796656E+03    0.74292E-04   -0.61785E-04  7890   0.122E-01    0.535E-02
DAV:  18    -0.816101752156E+03    0.44499E-04   -0.94557E-05  5640   0.643E-02    0.392E-02
DAV:  19    -0.816101734748E+03    0.17409E-04   -0.19439E-04  6330   0.785E-02    0.259E-02
DAV:  20    -0.816101710015E+03    0.24733E-04   -0.42244E-05  4560   0.528E-02    0.128E-02
DAV:  21    -0.816101706004E+03    0.40106E-05   -0.18995E-05  3990   0.362E-02
   1 F= -.81610171E+03 E0= -.81610098E+03  d E =-.144487E-02

S16, as DFT relaxed it:
Cm; a 28.693, b 3.567, c 23.601, α 90.0, β 115.9, γ 90.0
Ti 2a 0.875 0.500 0.186
Ti 2a 0.912 0.000 0.086
Ti 2a 0.128 0.500 0.328
Ti 2a 0.093 0.000 0.427
Ti 2a 0.292 0.000 0.650
Ti 2a 0.257 0.500 0.752
Si 2a 0.718 0.500 0.107
Si 2a 0.671 0.500 0.232
Si 2a 0.878 0.000 0.458
Si 2a 0.025 0.000 0.531
Si 2a 0.838 0.000 0.560
Si 2a 0.051 0.500 0.786
Si 2a 0.173 0.500 0.846
Si 2a 0.455 0.000 0.989
Si 2a 0.027 0.500 0.900
Se 2a 0.833 0.000 0.093
Se 2a 0.048 0.500 0.334
Se 2a 0.093 0.000 0.235
Se 2a 0.703 0.000 0.039
Se 2a 0.913 0.000 0.263
Se 2a 0.959 0.500 0.162
Se 2a 0.001 0.000 0.052
Se 2a 0.719 0.000 0.293
Se 2a 0.791 0.500 0.197
Se 2a 0.646 0.500 0.128
Se 2a 0.005 0.000 0.428
Se 2a 0.212 0.000 0.656
Se 2a 0.259 0.500 0.557
Se 2a 0.860 0.500 0.390
Se 2a 0.071 0.500 0.592
Se 2a 0.133 0.500 0.503
Se 2a 0.176 0.000 0.403
Se 2a 0.883 0.500 0.623
Se 2a 0.952 0.000 0.546
Se 2a 0.168 0.500 0.748
Se 2a 0.377 0.000 0.992
Se 2a 0.443 0.000 0.888
Se 2a 0.027 0.000 0.718
Se 2a 0.214 0.000 0.910
Se 2a 0.296 0.000 0.828
Se 2a 0.340 0.500 0.727
Se 2a 0.077 0.000 0.954
O 2a 0.837 0.000 0.490
O 2a 0.112 0.500 0.835
O 2a 0.018 0.500 0.827
Ti has 5 or 6 Se at 2.35–2.72 Å; Si has 4 Se/O at 1.62–2.33 Å.

The relaxation of S16 on the coarser k-mesh, printed by the script:
step   energy/eV  volume/Å³  force/(eV/Å)  pressure/GPa  cycles
   1  -611.51519   1058.614        0.1825         1.106      14
   2  -611.56404   1079.898        0.1917         0.649      17
   3  -611.62975   1085.478        0.0794         0.081      13
   4  -611.63442   1086.642        0.0335         0.033      14

VASP's OSZICAR for S16, on the final 7×2×1 k-mesh:
       N       E                     dE             d eps       ncg     rms          rms(c)
DAV:   1    -0.614345116252E+03   -0.61435E+03   -0.96194E+00  5432   0.238E+01    0.932E+00
DAV:   2    -0.614141470465E+03    0.20365E+00   -0.51869E+00  5504   0.258E+01    0.133E+01
DAV:   3    -0.612239060953E+03    0.19024E+01   -0.10215E+01  5080   0.255E+01    0.439E+00
DAV:   4    -0.612160299024E+03    0.78762E-01   -0.67528E-01  5680   0.531E+00    0.302E+00
DAV:   5    -0.612064947325E+03    0.95352E-01   -0.19931E-01  5904   0.429E+00    0.905E-01
DAV:   6    -0.612063538059E+03    0.14093E-02   -0.11756E-01  5600   0.205E+00    0.573E-01
DAV:   7    -0.612062009768E+03    0.15283E-02   -0.49594E-02  5664   0.132E+00    0.329E-01
DAV:   8    -0.612060451702E+03    0.15581E-02   -0.70369E-03  6008   0.612E-01    0.212E-01
DAV:   9    -0.612059717873E+03    0.73383E-03   -0.40166E-03  5704   0.496E-01    0.967E-02
DAV:  10    -0.612059708387E+03    0.94859E-05   -0.14785E-03  5736   0.212E-01    0.578E-02
DAV:  11    -0.612059671964E+03    0.36423E-04   -0.24930E-04  5904   0.114E-01    0.295E-02
DAV:  12    -0.612059666622E+03    0.53413E-05   -0.21748E-05  2984   0.492E-02
   1 F= -.61205967E+03 E0= -.61205967E+03  d E =-.498089E-11

S17, as DFT relaxed it:
Cm; a 13.865, b 3.557, c 15.077, α 90.0, β 103.0, γ 90.0
Ti 2a 0.217 0.500 0.727
Ti 2a 0.292 0.000 0.558
Si 2a 0.434 0.500 0.971
Si 2a 0.341 0.500 0.375
Si 2a 0.348 0.500 0.143
Se 2a 0.359 0.000 0.716
Se 2a 0.422 0.500 0.522
Se 2a 0.451 0.500 0.286
Se 2a 0.030 0.500 0.946
Se 2a 0.098 0.000 0.730
Se 2a 0.165 0.500 0.546
Se 2a 0.230 0.000 0.357
Se 2a 0.241 0.000 0.115
Se 2a 0.276 0.500 0.895
O 2a 0.429 0.500 0.080
Ti has 5 or 6 Se at 2.35–2.69 Å; Si has 4 Se/O at 1.62–2.33 Å.

The relaxation of S17 on the coarser k-mesh, printed by the script:
step   energy/eV  volume/Å³  force/(eV/Å)  pressure/GPa  cycles
   1  -203.93038    352.374        0.1672         1.067      12
   2  -203.95105    359.461        0.1741         0.544      13
   3  -203.96287    361.957        0.0461         0.071      13
   4  -203.96346    362.193        0.0153         0.032      12

VASP's OSZICAR for S17, on the final 7×4×2 k-mesh:
       N       E                     dE             d eps       ncg     rms          rms(c)
DAV:   1    -0.205390907848E+03   -0.20539E+03   -0.37796E+00  7032   0.297E+01    0.635E+00
DAV:   2    -0.205238737550E+03    0.15217E+00   -0.30025E+00  7160   0.300E+01    0.105E+01
DAV:   3    -0.204077869405E+03    0.11609E+01   -0.17026E+00  7104   0.335E+01    0.297E+00
DAV:   4    -0.204046183253E+03    0.31686E-01   -0.64252E-01  7040   0.502E+00    0.174E+00
DAV:   5    -0.204016750707E+03    0.29433E-01   -0.10298E-01  7768   0.470E+00    0.654E-01
DAV:   6    -0.204018038854E+03   -0.12881E-02   -0.51523E-02  6664   0.122E+00    0.357E-01
DAV:   7    -0.204017241592E+03    0.79726E-03   -0.82393E-03  7344   0.123E+00    0.246E-01
DAV:   8    -0.204016426351E+03    0.81524E-03   -0.15598E-03  6720   0.588E-01    0.701E-02
DAV:   9    -0.204016427965E+03   -0.16146E-05   -0.86935E-04  6960   0.213E-01    0.240E-02
DAV:  10    -0.204016425407E+03    0.25583E-05   -0.14412E-04  5880   0.617E-02    0.187E-02
DAV:  11    -0.204016422956E+03    0.24514E-05   -0.22154E-05  5536   0.639E-02
   1 F= -.20401642E+03 E0= -.20401642E+03  d E =-.299937E-12

S29, as DFT relaxed it:
P1; a 3.562, b 14.159, c 21.476, α 81.9, β 89.9, γ 89.9
Ti 0.893 0.523 0.184
Ti 0.396 0.907 0.328
Ti 0.893 0.353 0.442
Ti 0.397 0.551 0.521
Ti 0.896 0.727 0.421
Ti 0.397 0.955 0.666
Si 0.895 0.259 0.134
Si 0.393 0.685 0.084
Si 0.895 0.087 0.240
Si 0.899 0.110 0.557
Si 0.395 0.286 0.778
Si 0.394 0.466 0.850
Si 0.396 0.712 0.771
Si 0.394 0.915 0.993
Si 0.395 0.132 0.891
Se 0.393 0.526 0.088
Se 0.397 0.739 0.329
Se 0.897 0.931 0.234
Se 0.395 0.277 0.066
Se 0.392 0.548 0.256
Se 0.892 0.721 0.147
Se 0.893 0.959 0.051
Se 0.394 0.118 0.304
Se 0.893 0.348 0.211
Se 0.897 0.555 0.425
Se 0.397 0.779 0.669
Se 0.899 0.950 0.571
Se 0.398 0.361 0.363
Se 0.896 0.560 0.596
Se 0.396 0.741 0.500
Se 0.895 0.923 0.405
Se 0.398 0.149 0.619
Se 0.397 0.374 0.527
Se 0.891 0.174 0.456
Se 0.395 0.556 0.754
Se 0.394 0.755 0.983
Se 0.395 0.972 0.888
Se 0.896 0.312 0.711
Se 0.893 0.483 0.915
Se 0.895 0.749 0.831
Se 0.897 0.987 0.736
Se 0.894 0.189 0.941
O 0.895 0.148 0.171
O 0.394 0.357 0.831
O 0.395 0.177 0.816
Ti has 5 or 6 Se at 2.37–2.84 Å; Si has 4 Se/O at 1.61–2.34 Å.

The relaxation of S29 on the coarser k-mesh, printed by the script:
step   energy/eV  volume/Å³  force/(eV/Å)  pressure/GPa  cycles
   1  -611.43987   1044.443        0.2301         1.112      30
   2  -611.49333   1065.443        0.2217         0.654      30
   3  -611.55373   1072.828          0.07         0.048      17
   4  -611.55799   1072.343        0.0192         0.042      20

VASP's OSZICAR for S29, on the final 7×2×1 k-mesh:
       N       E                     dE             d eps       ncg     rms          rms(c)
DAV:   1    -0.615128857327E+03   -0.61513E+03   -0.96221E+00  5512   0.251E+01    0.113E+01
DAV:   2    -0.617964063652E+03   -0.28352E+01   -0.36507E+01  5568   0.452E+01    0.156E+01
DAV:   3    -0.612738908200E+03    0.52252E+01   -0.46014E+00  5256   0.258E+01    0.650E+00
DAV:   4    -0.612261181655E+03    0.47773E+00   -0.12016E+00  5544   0.573E+00    0.447E+00
DAV:   5    -0.611961800650E+03    0.29938E+00   -0.34277E-01  5952   0.488E+00    0.225E+00
DAV:   6    -0.612054007692E+03   -0.92207E-01   -0.37883E-01  5432   0.443E+00    0.248E+00
DAV:   7    -0.611968210351E+03    0.85797E-01   -0.17724E-01  5448   0.346E+00    0.107E+00
DAV:   8    -0.611963162812E+03    0.50475E-02   -0.32078E-02  5704   0.136E+00    0.591E-01
DAV:   9    -0.611964223541E+03   -0.10607E-02   -0.18854E-02  5520   0.125E+00    0.464E-01
DAV:  10    -0.611959038658E+03    0.51849E-02   -0.76609E-03  5272   0.561E-01    0.310E-01
DAV:  11    -0.611962779583E+03   -0.37409E-02   -0.36774E-03  5488   0.512E-01    0.618E-01
DAV:  12    -0.611958160307E+03    0.46193E-02   -0.26000E-03  4912   0.310E-01    0.239E-01
DAV:  13    -0.611958134721E+03    0.25585E-04   -0.68737E-04  5632   0.164E-01    0.755E-02
DAV:  14    -0.611958260333E+03   -0.12561E-03   -0.70757E-04  4856   0.925E-02    0.424E-02
DAV:  15    -0.611958273068E+03   -0.12736E-04   -0.38564E-05  3512   0.420E-02
   1 F= -.61195827E+03 E0= -.61195624E+03  d E =-.406364E-02

TiSe3, as DFT relaxed it:
P21/m; a 5.323, b 3.557, c 9.310, α 90.0, β 98.0, γ 90.0
Ti 2e 0.713 0.250 0.345
Se 2e 0.113 0.250 0.826
Se 2e 0.763 0.750 0.549
Se 2e 0.453 0.750 0.179
Ti has 8 Se at 2.59–2.85 Å; Se–Se contacts of 2.32 Å.

The relaxation of TiSe3 on the coarser k-mesh, printed by the script:
step   energy/eV  volume/Å³  force/(eV/Å)  pressure/GPa  cycles
   1  -122.45897     185.53         0.245        -0.228      11
   2  -122.48998    181.834        0.2568         0.059      10
   3  -122.53822    176.448        0.2315         0.311      10
   4  -122.57097    170.454        0.1362         0.565      11
   5  -122.58063    171.289         0.097         0.247      10
   6  -122.58195    171.191         0.024         0.017      12
   7  -122.58197    170.957        0.0361         0.031      12
   8  -122.58234    170.972        0.0052         0.084      11
   9  -122.44299    170.972        0.3211         0.234      11
  10  -122.44363     174.41        0.3271        -0.393      12
  11  -122.49559    174.254        0.2061         0.083      12
  12  -122.48953    174.335        0.1451         0.064      11
  13  -122.50036    174.261        0.1074         0.003      11
  14  -122.50224    174.558         0.012          0.07      11

VASP's OSZICAR for TiSe3, on the final 7×5×3 k-mesh:
       N       E                     dE             d eps       ncg     rms          rms(c)
DAV:   1    -0.123988482197E+03   -0.12399E+03   -0.36821E+00  5024   0.288E+01    0.679E+00
DAV:   2    -0.123861740559E+03    0.12674E+00   -0.53133E+00  4880   0.407E+01    0.980E+00
DAV:   3    -0.122463719753E+03    0.13980E+01   -0.26085E+00  5088   0.377E+01    0.158E+00
DAV:   4    -0.122498032520E+03   -0.34313E-01   -0.43048E-01  4840   0.421E+00    0.315E-01
DAV:   5    -0.122503560238E+03   -0.55277E-02   -0.25241E-02  4776   0.128E+00    0.352E-01
DAV:   6    -0.122502487675E+03    0.10726E-02   -0.74956E-03  5080   0.133E+00    0.104E-01
DAV:   7    -0.122502447334E+03    0.40341E-04   -0.13494E-03  4616   0.204E-01    0.109E-01
DAV:   8    -0.122502234461E+03    0.21287E-03   -0.50611E-04  4992   0.377E-01    0.150E-02
DAV:   9    -0.122502236915E+03   -0.24539E-05   -0.11009E-04  4476   0.604E-02    0.539E-03
DAV:  10    -0.122502237497E+03   -0.58187E-06   -0.54771E-06  2520   0.176E-02
   1 F= -.12250224E+03 E0= -.12250224E+03  d E =-.252823E-10

TiSe5, as DFT relaxed it:
Cmcm; a 3.566, b 13.488, c 12.169, α 90.0, β 90.0, γ 90.0
Ti 4c 0.500 0.182 0.250
Se 8f 0.500 0.284 0.063
Se 8f 0.000 0.069 0.154
Se 4c 0.000 0.325 0.250
Ti has 8 Se at 2.62–2.66 Å; Se–Se contacts of 2.33–2.53 Å.

The relaxation of TiSe5 on the coarser k-mesh, printed by the script:
step   energy/eV  volume/Å³  force/(eV/Å)  pressure/GPa  cycles
   1   -179.2037    308.606        0.1633        -0.927       8
   2  -179.23369    302.453        0.1708        -0.661      11
   3  -179.26991    295.053        0.0955        -0.269      10
   4  -179.27636    292.314        0.0054         0.105      10
   5   -179.1984    292.314        0.0874         0.115       9
   6  -179.19021    298.186        0.0835        -0.331      12
   7  -179.20161     292.63        0.0158         0.058      10

VASP's OSZICAR for TiSe5, on the final 7×4×2 k-mesh:
       N       E                     dE             d eps       ncg     rms          rms(c)
DAV:   1    -0.187468656775E+03   -0.18747E+03   -0.20562E+01  6464   0.815E+01    0.133E+01
DAV:   2    -0.180941173807E+03    0.65275E+01   -0.15168E+01  6688   0.535E+01    0.126E+01
DAV:   3    -0.179677571844E+03    0.12636E+01   -0.11300E+01  6680   0.578E+01    0.494E+00
DAV:   4    -0.179211274696E+03    0.46630E+00   -0.15915E+00  6216   0.975E+00    0.158E+00
DAV:   5    -0.179268279665E+03   -0.57005E-01   -0.10740E-01  5552   0.176E+00    0.180E+00
DAV:   6    -0.179200587001E+03    0.67693E-01   -0.11867E-01  6728   0.487E+00    0.326E-01
DAV:   7    -0.179203899129E+03   -0.33121E-02   -0.32767E-02  6600   0.160E+00    0.373E-01
DAV:   8    -0.179201991986E+03    0.19071E-02   -0.60659E-03  6432   0.126E+00    0.860E-02
DAV:   9    -0.179201615736E+03    0.37625E-03   -0.28389E-03  5824   0.271E-01    0.519E-02
DAV:  10    -0.179201645841E+03   -0.30105E-04   -0.40345E-04  5392   0.948E-02    0.485E-02
DAV:  11    -0.179201619738E+03    0.26103E-04   -0.53764E-05  5304   0.669E-02    0.273E-02
DAV:  12    -0.179201611239E+03    0.84992E-05   -0.81542E-05  5816   0.909E-02    0.560E-03
DAV:  13    -0.179201612643E+03   -0.14046E-05   -0.21848E-06  2160   0.255E-02
   1 F= -.17920161E+03 E0= -.17920161E+03  d E =-.412404E-08

Ti13Se24, as DFT relaxed it:
P-1; a 9.338, b 9.348, c 10.672, α 67.6, β 67.5, γ 82.6
Ti 2i 0.510 0.494 0.667
Ti 2i 0.005 0.001 0.659
Ti 2i 0.248 0.745 0.835
Ti 1c 0.000 0.500 0.000
Ti 2i 0.755 0.240 0.832
Ti 1e 0.500 0.500 0.000
Ti 1a 0.000 0.000 0.000
Ti 2i 0.249 0.756 0.496
Se 2i 0.540 0.708 0.750
Se 2i 0.044 0.206 0.749
Se 2i 0.292 0.957 0.915
Se 2i 0.795 0.464 0.909
Se 2i 0.207 0.535 0.749
Se 2i 0.708 0.038 0.750
Se 2i 0.538 0.709 0.083
Se 2i 0.050 0.209 0.081
Se 2i 0.538 0.707 0.420
Se 2i 0.045 0.209 0.415
Se 2i 0.796 0.456 0.583
Se 2i 0.293 0.958 0.584
Ti has 6 Se at 2.49–2.65 Å; Ti–Ti contacts of 2.98 Å.

The relaxation of Ti13Se24 on the coarser k-mesh, printed by the script:
step   energy/eV  volume/Å³  force/(eV/Å)  pressure/GPa  cycles
   1   -582.6451    819.176        0.0998        -0.753      15
   2  -582.72203    802.876        0.0931        -0.052      14
   3   -582.7425    794.913        0.0569         0.106      14
   4  -582.74824    796.058        0.0118         0.092      14

VASP's OSZICAR for Ti13Se24, on the final 4×4×4 k-mesh:
       N       E                     dE             d eps       ncg     rms          rms(c)
DAV:   1    -0.584515669580E+03   -0.58452E+03   -0.14436E+01 23616   0.223E+01    0.801E+00
DAV:   2    -0.584613144309E+03   -0.97475E-01   -0.19400E+01 23904   0.277E+01    0.106E+01
DAV:   3    -0.582752654508E+03    0.18605E+01   -0.74045E+00 24824   0.214E+01    0.315E+00
DAV:   4    -0.582752017050E+03    0.63746E-03   -0.14211E+00 24808   0.637E+00    0.120E+00
DAV:   5    -0.582776796812E+03   -0.24780E-01   -0.26717E-01 25816   0.222E+00    0.783E-01
DAV:   6    -0.582774762044E+03    0.20348E-02   -0.35429E-02 24872   0.139E+00    0.417E-01
DAV:   7    -0.582776078698E+03   -0.13167E-02   -0.18109E-02 25352   0.876E-01    0.250E-01
DAV:   8    -0.582775888102E+03    0.19060E-03   -0.53804E-03 24504   0.649E-01    0.153E-01
DAV:   9    -0.582775716174E+03    0.17193E-03   -0.17346E-03 24944   0.300E-01    0.389E-02
DAV:  10    -0.582775770232E+03   -0.54059E-04   -0.47691E-04 24136   0.123E-01    0.251E-02
DAV:  11    -0.582775771620E+03   -0.13874E-05   -0.94142E-05 14104   0.722E-02
   1 F= -.58277577E+03 E0= -.58273574E+03  d E =-.800607E-01

Ti7Se12, as DFT relaxed it:
P-1; a 7.137, b 9.428, c 12.265, α 80.4, β 89.8, γ 79.0
Ti 2i 0.834 0.672 0.500
Ti 2i 0.820 0.721 0.237
Ti 2i 0.751 0.999 0.005
Ti 1f 0.500 0.000 0.500
Ti 2i 0.419 0.335 0.997
Ti 2i 0.672 0.319 0.498
Ti 2i 0.083 0.663 0.004
Ti 1b 0.000 0.000 0.500
Se 2i 0.798 0.803 0.882
Se 2i 0.771 0.920 0.370
Se 2i 0.474 0.136 0.870
Se 2i 0.730 0.080 0.626
Se 2i 0.437 0.249 0.374
Se 2i 0.700 0.196 0.123
Se 2i 0.631 0.476 0.873
Se 2i 0.131 0.484 0.868
Se 2i 0.395 0.418 0.624
Se 2i 0.106 0.584 0.373
Se 2i 0.061 0.751 0.627
Se 2i 0.042 0.864 0.130
Ti has 6 Se at 2.48–2.66 Å.

The relaxation of Ti7Se12 on the coarser k-mesh, printed by the script:
step   energy/eV  volume/Å³  force/(eV/Å)  pressure/GPa  cycles
   1  -599.28484    812.123        0.2097        -0.783      30
   2  -599.32427     795.98        0.2343         0.165      23
   3  -599.36614    797.565        0.1154         0.093      20
   4  -599.37135    798.522        0.0367         0.037      19

VASP's OSZICAR for Ti7Se12, on the final 5×4×3 k-mesh:
       N       E                     dE             d eps       ncg     rms          rms(c)
DAV:   1     0.563926357877E+04    0.56393E+04   -0.14291E+05 29136   0.175E+03
DAV:   2     0.632331561594E+03   -0.50069E+04   -0.47619E+04 43968   0.126E+03
DAV:   3    -0.579099815639E+03   -0.12114E+04   -0.11483E+04 42128   0.613E+02
DAV:   4    -0.758117589142E+03   -0.17902E+03   -0.17534E+03 46024   0.214E+02
DAV:   5    -0.774918694950E+03   -0.16801E+02   -0.16547E+02 45096   0.748E+01
DAV:   6    -0.777291324256E+03   -0.23726E+01   -0.23387E+01 45960   0.269E+01    0.454E+01
DAV:   7    -0.609756930403E+03    0.16753E+03   -0.89318E+01 43024   0.654E+01    0.248E+01
DAV:   8    -0.604272480532E+03    0.54844E+01   -0.20204E+02 45480   0.660E+01    0.231E+01
DAV:   9    -0.598748394879E+03    0.55241E+01   -0.52341E+01 45096   0.568E+01    0.823E+00
DAV:  10    -0.600607141127E+03   -0.18587E+01   -0.15640E+01 44640   0.149E+01    0.798E+00
DAV:  11    -0.599776405093E+03    0.83074E+00   -0.25498E+00 44384   0.909E+00    0.467E+00
DAV:  12    -0.599431889811E+03    0.34452E+00   -0.16032E+00 44648   0.599E+00    0.200E+00
DAV:  13    -0.599432143330E+03   -0.25352E-03   -0.55863E-01 45440   0.328E+00    0.838E-01
DAV:  14    -0.599483533643E+03   -0.51390E-01   -0.32746E-01 45024   0.230E+00    0.116E+00
DAV:  15    -0.599473429548E+03    0.10104E-01   -0.61563E-02 45128   0.144E+00    0.898E-01
DAV:  16    -0.599459545604E+03    0.13884E-01   -0.38146E-02 43640   0.112E+00    0.379E-01
DAV:  17    -0.599458700970E+03    0.84463E-03   -0.93349E-03 46040   0.456E-01    0.205E-01
DAV:  18    -0.599458950385E+03   -0.24941E-03   -0.44289E-03 45096   0.238E-01    0.104E-01
DAV:  19    -0.599459160189E+03   -0.20980E-03   -0.16933E-03 44320   0.153E-01    0.590E-02
DAV:  20    -0.599459284317E+03   -0.12413E-03   -0.62508E-04 41920   0.864E-02    0.514E-02
DAV:  21    -0.599459344300E+03   -0.59983E-04   -0.40541E-04 36584   0.747E-02    0.341E-02
DAV:  22    -0.599459421349E+03   -0.77049E-04   -0.45061E-04 41880   0.672E-02    0.256E-02
DAV:  23    -0.599459463589E+03   -0.42240E-04   -0.22673E-04 33208   0.602E-02    0.182E-02
DAV:  24    -0.599459493250E+03   -0.29662E-04   -0.15727E-04 30888   0.470E-02    0.982E-03
DAV:  25    -0.599459508423E+03   -0.15173E-04   -0.90473E-05 27016   0.425E-02    0.544E-03
DAV:  26    -0.599459513088E+03   -0.46645E-05   -0.23892E-05 21328   0.382E-02
   1 F= -.59945951E+03 E0= -.59941386E+03  d E =-.913008E-01  mag=     1.6650

Ti5Se8, as DFT relaxed it:
C2/m; a 11.921, b 7.224, c 8.563, α 90.0, β 133.4, γ 90.0
Ti 4h 0.500 0.773 0.500
Ti 4i 0.753 0.500 0.013
Ti 2a 0.000 0.000 0.000
Se 4i 0.045 0.500 0.327
Se 8j 0.207 0.254 0.172
Se 4i 0.038 0.000 0.334
Ti has 6 Se at 2.50–2.65 Å; Ti–Ti contacts of 2.94 Å.

The relaxation of Ti5Se8 on the coarser k-mesh, printed by the script:
step   energy/eV  volume/Å³  force/(eV/Å)  pressure/GPa  cycles
   1  -205.50502    273.904        0.2576        -1.276      29
   2  -205.53376    268.462        0.2569        -0.064      16
   3  -205.56752    267.577        0.0431         0.135      16
   4  -205.57016    267.886        0.0236         0.066      15
   5  -205.57058    267.948        0.0102         0.087      14

VASP's OSZICAR for Ti5Se8, on the final 6×6×6 k-mesh:
       N       E                     dE             d eps       ncg     rms          rms(c)
DAV:   1     0.185372726648E+04    0.18537E+04   -0.49545E+04 22680   0.168E+03
DAV:   2     0.156879777486E+03   -0.16968E+04   -0.16153E+04 34736   0.114E+03
DAV:   3    -0.215172225784E+03   -0.37205E+03   -0.35375E+03 33920   0.562E+02
DAV:   4    -0.262067190365E+03   -0.46895E+02   -0.45900E+02 36488   0.195E+02
DAV:   5    -0.266015480684E+03   -0.39483E+01   -0.38715E+01 35624   0.676E+01
DAV:   6    -0.266579397961E+03   -0.56392E+00   -0.55267E+00 37272   0.214E+01    0.261E+01
DAV:   7    -0.209198179720E+03    0.57381E+02   -0.28371E+01 32720   0.615E+01    0.142E+01
DAV:   8    -0.207121520270E+03    0.20767E+01   -0.64464E+01 35888   0.617E+01    0.127E+01
DAV:   9    -0.205383551488E+03    0.17380E+01   -0.14555E+01 35744   0.497E+01    0.484E+00
DAV:  10    -0.205889402511E+03   -0.50585E+00   -0.45463E+00 36032   0.139E+01    0.475E+00
DAV:  11    -0.205694911823E+03    0.19449E+00   -0.95824E-01 34680   0.762E+00    0.267E+00
DAV:  12    -0.205562092860E+03    0.13282E+00   -0.70793E-01 36088   0.722E+00    0.891E-01
DAV:  13    -0.205577156597E+03   -0.15064E-01   -0.12495E-01 36600   0.277E+00    0.564E-01
DAV:  14    -0.205584310982E+03   -0.71544E-02   -0.28061E-02 36848   0.110E+00    0.463E-01
DAV:  15    -0.205583927872E+03    0.38311E-03   -0.11446E-02 36488   0.134E+00    0.222E-01
DAV:  16    -0.205585173456E+03   -0.12456E-02   -0.50691E-03 35864   0.425E-01    0.162E-01
DAV:  17    -0.205586266303E+03   -0.10928E-02   -0.41601E-03 37144   0.491E-01    0.152E-01
DAV:  18    -0.205586262633E+03    0.36698E-05   -0.19738E-03 36072   0.291E-01    0.103E-01
DAV:  19    -0.205586184921E+03    0.77711E-04   -0.17451E-03 35896   0.386E-01    0.406E-02
DAV:  20    -0.205586202572E+03   -0.17650E-04   -0.21365E-04 34568   0.127E-01    0.232E-02
DAV:  21    -0.205586227246E+03   -0.24674E-04   -0.96651E-05 31256   0.863E-02    0.148E-02
DAV:  22    -0.205586236882E+03   -0.96363E-05   -0.29075E-05 24352   0.429E-02    0.113E-02
DAV:  23    -0.205586239712E+03   -0.28297E-05   -0.96938E-06 19832   0.358E-02
   1 F= -.20558624E+03 E0= -.20556930E+03  d E =-.338703E-01  mag=     1.0309

Se, as DFT relaxed it:
P3221; a 4.321, b 4.321, c 5.025, α 90.0, β 90.0, γ 120.0
Se 3b 0.227 0.000 0.167
Se–Se contacts of 2.39 Å.

The relaxation of Se on the coarser k-mesh, printed by the script:
step  energy/eV  volume/Å³  force/(eV/Å)  pressure/GPa  cycles
   1  -42.43173     93.942        0.1435        -0.918       8
   2  -42.44611     92.073        0.1413        -0.785      10
   3  -42.48799      84.55        0.1591        -0.016      11
   4  -42.49432     79.294        0.0917         0.729      10
   5   -42.4967     81.234        0.0034         0.011      10

VASP's OSZICAR for Se, on the final 9×9×7 k-mesh:
       N       E                     dE             d eps       ncg     rms          rms(c)
DAV:   1    -0.424946337208E+02   -0.42495E+02   -0.27271E-01  3408   0.328E+00    0.180E-01
DAV:   2    -0.424967003051E+02   -0.20666E-02   -0.12193E-02  4392   0.531E-01    0.134E-01
DAV:   3    -0.424969755000E+02   -0.27519E-03   -0.60972E-04  3792   0.162E-01    0.247E-02
DAV:   4    -0.424969859572E+02   -0.10457E-04   -0.82491E-05  4392   0.472E-02    0.141E-02
DAV:   5    -0.424969899570E+02   -0.39999E-05   -0.12742E-05  3912   0.255E-02    0.354E-03
DAV:   6    -0.424969902248E+02   -0.26780E-06   -0.15070E-06  3768   0.547E-03
   1 F= -.42496990E+02 E0= -.42496990E+02  d E =-.401412E-13

Si, as DFT relaxed it:
Fd-3m (origin choice 1); a 5.431, b 5.431, c 5.431, α 90.0, β 90.0, γ 90.0
Si 8a 0.250 0.250 0.250
Si has 4 neighbours at 2.35 Å.

The relaxation of Si on the coarser k-mesh, printed by the script:
step  energy/eV  volume/Å³  force/(eV/Å)  pressure/GPa  cycles
   1  -17.39534      40.33             0        -0.631       6
   2  -17.39587     40.047             0         0.058       9

VASP's OSZICAR for Si, on the final 11×11×11 k-mesh:
       N       E                     dE             d eps       ncg     rms          rms(c)
DAV:   1    -0.174033457542E+02   -0.17403E+02   -0.31831E-01  3840   0.149E+00    0.244E+00
DAV:   2    -0.174041282621E+02   -0.78251E-03   -0.33758E-03  5040   0.170E-01    0.167E+00
DAV:   3    -0.174040156388E+02    0.11262E-03   -0.13376E-04  3920   0.362E-02    0.394E-01
DAV:   4    -0.174040643577E+02   -0.48719E-04   -0.42120E-06  4768   0.664E-03    0.223E-02
DAV:   5    -0.174040669336E+02   -0.25759E-05   -0.59584E-07  4496   0.213E-03    0.268E-03
DAV:   6    -0.174040669186E+02    0.15028E-07   -0.26370E-08  3360   0.498E-04
   1 F= -.17404067E+02 E0= -.17404067E+02  d E =-.169512E-09

TiO2, as DFT relaxed it:
Pbcn; a 4.532, b 5.499, c 4.885, α 90.0, β 90.0, γ 90.0
Ti 4c 0.500 0.676 0.750
O 8d 0.729 0.617 0.081
Ti has 6 O at 1.87–2.09 Å.

The relaxation of TiO2 on the coarser k-mesh, printed by the script:
step   energy/eV  volume/Å³  force/(eV/Å)  pressure/GPa  cycles
   1   -146.4477    122.665        0.0333        -1.544       9
   2  -146.45299    121.732        0.0079         0.052      11

VASP's OSZICAR for TiO2, on the final 5×5×4 k-mesh:
       N       E                     dE             d eps       ncg     rms          rms(c)
DAV:   1    -0.146882258520E+03   -0.14688E+03   -0.21567E+00  7760   0.201E+01    0.439E+00
DAV:   2    -0.146546204516E+03    0.33605E+00   -0.78336E-01  8112   0.176E+01    0.253E+00
DAV:   3    -0.146453881481E+03    0.92323E-01   -0.11170E-01  8208   0.629E+00    0.504E-01
DAV:   4    -0.146453545348E+03    0.33613E-03   -0.18199E-02  7936   0.104E+00    0.118E-01
DAV:   5    -0.146453271838E+03    0.27351E-03   -0.12500E-03  7824   0.375E-01    0.686E-02
DAV:   6    -0.146453298576E+03   -0.26738E-04   -0.85281E-05  7632   0.656E-02    0.147E-02
DAV:   7    -0.146453292319E+03    0.62571E-05   -0.12704E-05  4656   0.402E-02    0.638E-03
DAV:   8    -0.146453290448E+03    0.18708E-05   -0.15224E-06  3456   0.250E-02
   1 F= -.14645329E+03 E0= -.14645329E+03  d E =-.266685E-45

TiSi2, as DFT relaxed it:
Cmcm; a 3.526, b 13.468, c 3.561, α 90.0, β 90.0, γ 90.0
Ti 4c 0.500 0.603 0.750
Si 4c 0.500 0.941 0.750
Si 4c 0.000 0.751 0.750
Ti has 16 neighbours at 2.58–3.56 Å; Si has 8 neighbours at 2.38–2.80 Å.

The relaxation of TiSi2 on the coarser k-mesh, printed by the script:
step  energy/eV  volume/Å³  force/(eV/Å)  pressure/GPa  cycles
   1  -68.03093     84.577        0.1197          0.25      10
   2  -68.03432     84.546        0.0179         -0.08      10

VASP's OSZICAR for TiSi2, on the final 10×9×5 k-mesh:
       N       E                     dE             d eps       ncg     rms          rms(c)
DAV:   1    -0.684649214587E+02   -0.68465E+02   -0.26162E+00 13592   0.289E+01    0.458E+00
DAV:   2    -0.681351409143E+02    0.32978E+00   -0.25709E+00 14582   0.229E+01    0.264E+00
DAV:   3    -0.680379564093E+02    0.97185E-01   -0.32101E-01 13880   0.935E+00    0.154E+00
DAV:   4    -0.680424542841E+02   -0.44979E-02   -0.23429E-02 11760   0.890E-01    0.111E-01
DAV:   5    -0.680424516072E+02    0.26769E-05   -0.11667E-03 13832   0.325E-01    0.881E-02
DAV:   6    -0.680424394554E+02    0.12152E-04   -0.63322E-05 13840   0.970E-02    0.350E-02
DAV:   7    -0.680424479985E+02   -0.85431E-05   -0.55020E-06  9648   0.440E-02    0.819E-03
DAV:   8    -0.680424502175E+02   -0.22191E-05   -0.12721E-06  6520   0.345E-02    0.453E-03
DAV:   9    -0.680424501025E+02    0.11501E-06   -0.95674E-07  6080   0.198E-02
   1 F= -.68042450E+02 E0= -.68039006E+02  d E =-.688861E-02
